# Thermodynamic integration for S3: RbCu2BO3

Its self-consistent runs, the preliminary ones and those for corrections included. Energies and band edges depend on the cutoff and k-points, and different programs and functionals share no zero
| Program | Functional | Cutoff (eV) | Cell | Å³/atom | k-points | Energy (eV) | Pressure (GPa) | Largest force (eV/Å) |
| --- | --- | --- | --- | --- | --- | --- | --- | --- |
| VASP | r2scan+rvv10 | 600 | Rb4Cu8B4O12 | 16.027 | 10 | −288.92087 | 0.017 | 0.0290 |
| VASP | r2scan+rvv10 | 600 | Rb4Cu8B4O12 | 20.894 | 5 | −279.74060 | −1.796 | 4.1878 |
| VASP | r2scan+rvv10 | 600 | Rb8Cu16B8O24 | 20.602 | 5 | −549.05033 | −2.723 | 7.8177 |
| VASP | r2scan+rvv10 | 600 | Rb8Cu16B8O24 | 25.699 | 3 | −532.09143 | −3.473 | 11.7874 |
| VASP | r2scan+rvv10 | 600 | Rb8Cu16B8O24 | 16.655 | 3 | −574.48673 | −0.526 | 3.5307 |
| VASP | r2scan+rvv10 | 600 | Rb4Cu8B4O12 | 20.070 | 5 | −276.24620 | −1.729 | 5.8156 |
| VASP | r2scan+rvv10 | 600 | Rb8Cu16B8O24 | 31.394 | 5 | −542.56813 | −2.199 | 5.1256 |
| VASP | r2scan+rvv10 | 600 | Rb8Cu16B8O24 | 19.432 | 3 | −558.76427 | −4.477 | 6.5989 |
| VASP | r2scan+rvv10 | 600 | Rb8Cu16B8O24 | 17.798 | 3 | −565.28342 | −0.013 | 7.6354 |
| VASP | r2scan+rvv10 | 600 | Rb4Cu8B4O12 | 20.563 | 5 | −273.77133 | 0.717 | 8.4875 |
| VASP | r2scan+rvv10 | 600 | Rb8Cu16B8O24 | 18.062 | 5 | −568.13849 | −2.939 | 5.0786 |
| VASP | r2scan+rvv10 | 600 | Rb8Cu16B8O24 | 16.607 | 3 | −573.53278 | −1.874 | 3.3336 |
| VASP | r2scan+rvv10 | 600 | Rb8Cu16B8O24 | 17.007 | 3 | −571.27397 | −0.126 | 3.9839 |
| VASP | r2scan+rvv10 | 600 | Rb4Cu8B4O12 | 18.184 | 5 | −281.76725 | −3.110 | 3.9726 |
